# The study of a defect for S62: CsRbZn3AuH9

Its self-consistent runs, the preliminary ones and those for corrections included. Energies and band edges depend on the cutoff and k-points, and different programs and functionals share no zero. A gap that is reported also takes in k-points off these meshes
| Program | Functional | Cutoff (eV) | Cell | Å³/atom | k-points | Energy (eV) | Band edges on its mesh (eV) | Pressure (GPa) | Largest force (eV/Å) |
| --- | --- | --- | --- | --- | --- | --- | --- | --- | --- |
| Our DFT code | r2scan+rvv10 | 500 | Cs2Rb2Au2Zn6H18 | 16.204 | 14 | −64478.97731 | 5.0383 5.8438 | −0.047 | 0.0923 |
| Our DFT code | r2scan+rvv10 | 500 | Cs2Rb2Au2Zn6H18 | 16.227 | 26 | −64478.98443 | 4.9643 5.8721 | −0.000 | 0.0004 |
| Our DFT code | r2scan+rvv10 | 500 | Cs2Rb2Au2Zn6H18 | 16.227 | 52 | −64478.99671 | 4.9912 5.8702 | 0.014 | 0.0174 |
| Our DFT code | r2scan+rvv10 | 500 | Cs2Rb2Au2Zn6H18 | 16.228 | 50 | −64478.99674 | 4.9996 5.8596 | −0.001 | 0.0046 |
| Our DFT code | r2scan (the frozen core as stored) | 500 | Cs2Rb2Au2Zn6H18 | 16.228 | 14 | −64500.22303 | 5.0433 5.9103 | 0.584 | 0.0737 |
| Our DFT code | r2scan (the frozen core as stored) | 500 | Cs2Rb2Au2Zn6H18 | 16.228 | 50 | −64500.23655 | 5.0436 5.9106 | 0.597 | 0.0732 |
| Our DFT code | r2scan (the frozen core as stored) | 500 | Cs2Rb2Au2Zn6H18 | 16.228 | 50 | −64500.23655 | 5.0436 5.9106 |  |  |
| Our DFT code | hse06 (the frozen core as stored) | 500 | Cs2Rb2Au2Zn6H18 | 16.228 | 10 | −64398.70829 | 4.4471 6.3712 |  |  |
| Our DFT code | r2scan (the frozen core as stored) | 500 | Cs2Rb2Au2Zn6H18 | 16.228 | 26 | −64500.22364 | 5.0166 5.9102 | 0.583 | 0.0736 |
| VASP | r2scan | 330 | Cs2Rb2Au2Zn6H18 | 16.228 | 26 | −298.67551 |  | −0.008 | 0.0399 |
| VASP | r2scan+rvv10 | 330 | Cs2Rb2Au2Zn6H18 | 16.228 | 26 | −293.89093 |  | −0.535 | 0.0497 |
| Our DFT code | r2scan | 500 | Cs2Rb2Au2Zn6H18 | 16.228 | 14 | −64500.23111 | 5.0443 5.9108 | 0.588 | 0.0737 |
| Our DFT code | r2scan | 500 | Cs2Rb2Au2Zn6H18 | 16.228 | 50 | −64500.24464 | 5.0446 5.9111 | 0.602 | 0.0732 |
| Our DFT code | r2scan | 500 | Cs2Rb2Au2Zn6H18 | 16.228 | 26 | −64500.23171 | 5.0176 5.9232 |  |  |
| VASP | r2scan+rvv10 | 330 | Au1 | 17.537 | 104 | −50.38524 |  | −2.522 | 0.0000 |
| VASP | r2scan+rvv10 | 330 | Cs1 | 123.293 | 29 | −24.55962 |  | −0.113 | 0.0000 |
| VASP | r2scan+rvv10 | 330 | Rb1 | 94.471 | 35 | −13.64053 |  | −0.076 | 0.0000 |
| VASP | r2scan+rvv10 | 330 | Zn2 | 14.347 | 150 | −17.12665 |  | −1.318 | 0.0000 |
| Our DFT code | r2scan+rvv10 (spin) | 500 | Zn6Au4 | 15.357 | 18 | −72591.42113 |  | −1.971 | 0.1354 |
| Our DFT code | r2scan+rvv10 | 500 | Zn6Au4 | 15.079 | 27 | −72591.38924 |  | −0.018 | 0.0182 |
| Our DFT code | r2scan+rvv10 (spin) | 420 | Zn6Au4 | 15.079 | 50 | −72591.35245 |  | 0.040 | 0.0356 |
| Our DFT code | r2scan+rvv10 | 420 | Zn6Au4 | 15.079 | 50 | −72591.35245 |  | 0.040 | 0.0355 |
| Our DFT code | r2scan+rvv10 | 500 | Zn6Au4 | 15.079 | 112 | −72591.41260 |  | 0.104 | 0.0395 |
| Our DFT code | r2scan+rvv10 (spin) | 420 | Zn6Au4 | 15.079 | 50 | −72591.19302 |  | 0.291 | 0.0795 |
| Our DFT code | r2scan+rvv10 (spin) | 500 | Zn24Au8 | 15.186 | 4 | −185079.31274 |  | −2.310 | 0.0500 |
| Our DFT code | r2scan+rvv10 | 500 | Zn24Au8 | 14.907 | 6 | −185079.21000 |  | −0.073 | 0.0119 |
| Our DFT code | r2scan+rvv10 (spin) | 420 | Zn24Au8 | 14.907 | 10 | −185078.94778 |  | −0.048 | 0.0198 |
| Our DFT code | r2scan+rvv10 | 420 | Zn24Au8 | 14.907 | 10 | −185078.94778 |  | −0.048 | 0.0198 |
| Our DFT code | r2scan+rvv10 | 500 | Zn24Au8 | 14.907 | 19 | −185079.09986 |  | −0.078 | 0.0186 |
| Our DFT code | r2scan+rvv10 (spin) | 500 | Cs8Zn4H16 | 21.334 | 9 | −59032.03792 | 2.4952 6.9236 | −0.468 | 0.0678 |
| Our DFT code | r2scan+rvv10 | 500 | Cs8Zn4H16 | 20.669 | 6 | −59032.09056 | 2.7607 7.0893 | −0.121 | 0.0178 |
| Our DFT code | r2scan+rvv10 | 500 | Cs8Zn4H16 | 20.669 | 20 | −59032.09147 | 2.7606 7.0712 | −0.122 | 0.0176 |
| Our DFT code | r2scan+rvv10 (spin) | 500 | Rb8Zn4H16 | 18.449 | 10 | −39773.85772 | 1.9394 6.4763 | −0.525 | 0.0381 |
| Our DFT code | r2scan+rvv10 | 500 | Rb8Zn4H16 | 17.984 | 6 | −39773.88982 | 2.0604 6.6505 | −0.125 | 0.0128 |
| Our DFT code | r2scan+rvv10 | 500 | Rb8Zn4H16 | 17.984 | 24 | −39773.89072 | 2.0975 6.6439 | −0.126 | 0.0127 |

Its other runs
| Program | Run | Functional | Cutoff or basis | Atoms | k-mesh | Charge | Energy (eV) | Levels round the gap (eV) |
| --- | --- | --- | --- | --- | --- | --- | --- | --- |
| VASP | supercell | pbesol | 300 eV | 60 | one point |  | −166.11575 | −0.115 −0.070 1.666 2.053 |
| VASP | supercell | pbesol | 300 eV | 59 | one point | +1 | −163.08789 | −0.261 −0.047 1.283 1.747 |
| VASP | supercell | pbesol | 300 eV | 59 | one point | +1 | −162.85571 | −0.281 −0.139 1.360 1.692 |
| VASP | supercell | pbesol | 300 eV | 59 | one point | +1 | −162.88618 | −0.447 −0.147 1.448 1.647 |
| VASP | supercell | pbesol | 300 eV | 59 | one point | -1 | −160.84098 | −0.169 −0.025 1.618 1.995 |
| VASP | supercell | pbesol | 300 eV | 59 | one point | +1 | −162.35975 | −0.759 −0.138 0.798 1.675 |
| VASP | supercell | pbesol | 300 eV | 59 | one point | -1 | −160.88678 | −0.047 0.723 1.650 2.081 |
| VASP | supercell | pbesol | 300 eV | 59 | one point |  | −161.81295 | −0.111 0.798 1.620 2.086; −0.432 −0.084 1.217 1.645 |
| VASP | supercell | pbesol | 300 eV | 59 | one point |  | −161.81531 | −0.098 0.767 1.633 2.063; −0.406 −0.072 1.177 1.662 |
| VASP | supercell | pbesol | 300 eV | 59 | one point |  | −161.78599 | −0.107 0.796 1.617 2.087; −0.424 −0.080 1.212 1.644 |
| VASP | supercell | r2scan+rvv10 | 330 eV | 60 | one point |  | −587.88086 | −0.092 −0.047 1.875 2.238 |
| VASP | supercell | r2scan+rvv10 | 330 eV | 59 | one point | +1 | −584.49200 | −0.461 −0.133 1.552 1.806 |
| VASP | supercell | r2scan+rvv10 | 330 eV | 59 | one point | -1 | −582.40880 | −0.052 0.731 1.826 2.292 |
| VASP | supercell | r2scan+rvv10 | 330 eV | 59 | one point |  | −583.44058 | −0.128 0.690 1.801 2.240; −0.409 −0.092 1.382 1.830 |
| VASP | supercell | pbesol | 300 eV | 60 | one point |  | −166.10763 | −0.123 −0.066 1.667 2.072 |
